# Thermal expansion and heat capacity: KTlV6Ag2Au2O18, polymorph F3

The nominal charges in KTlV6Ag2Au2O18 are K +1, Tl +1, V +5, Ag +1, Au +1 and O -2.

Thermal expansion and heat capacity of polymorph F3, from harmonic phonons in the learned potential
Polymorph F3's values are those of ordering F3-2 (P1, 60 atoms) alone. It stands for 99% of the weight at 300 K, which is its own and that of any other orderings that weren't calculated and are assigned to it. It is periodic, so disorder among the sites isn't included.
| At 300 K | Value | Error bar | The bar covers |
| --- | --- | --- | --- |
| Volume expansion, first order (10⁻⁶/K) | 51.0 | ±11.0 | the two theories; the potential against DFT |
| Volume expansion, quasi-harmonic over volume (10⁻⁶/K) | 40.1 | ±11.0 | the two theories; the potential against DFT |
| Grüneisen parameter, αBV/Cv | 1.31 | ±0.28 | the two theories; the potential against DFT |
| Cp (J/(K mol of atoms)) | 19.55 | ±0.18 | the expansion's bar |
| Vibrational entropy (J/(K mol of atoms)) | 24.26 | ±0.12 | the potential against DFT |
| Static bulk modulus (GPa) | 60.6 | ±0.6 | the potential against DFT |
| Bulk modulus, quasi-harmonic over volume (GPa) | 52.4 | ±0.5 | the potential against DFT |
| Cp (J/(g K)) | 0.405 | ±0.004 | the expansion's bar |
| Debye temperature of the hot limit, from the mean square frequency (K) | 819 | not calculated | nothing |

Linear expansion of F3 at 300 K, to first order (10⁻⁶/K)
| Run | Along a | Along b | Along c | Least principal value | Middle | Greatest |
| --- | --- | --- | --- | --- | --- | --- |
| Main | 19.9 | 31.6 | −0.3 | −2.8 | 12.3 | 41.5 |

Against temperature
| T (K) | Volume expansion, first order (10⁻⁶/K) | Volume expansion, quasi-harmonic over volume (10⁻⁶/K) | Cp, first order (J/(g K)) | Bulk modulus, quasi-harmonic over volume (GPa) |
| --- | --- | --- | --- | --- |
| 100 | 39.1 | 30.5 | 0.202 | 54.4 |
| 200 | 47.6 | 37.9 | 0.332 | 53.4 |
| 300 | 51.0 | 40.1 | 0.405 | 52.4 |
| 400 | 52.7 | 40.3 | 0.450 | 51.7 |
| 600 | 54.2 | 38.3 | 0.497 | 50.8 |

Sources of the error bar on the first-order volume expansion of F3, added in quadrature
| Source | Arithmetic | Change (10⁻⁶/K) |
| --- | --- | --- |
| the two theories | 40.08 − 51.01 | −10.93 |
| the potential against DFT | 51.01 × (1.01²/1.00 − 1) | 1.03 |

Limits and warnings
No bar covers anharmonicity beyond the quasi-harmonic level or the functional's error. The test against DFT enters only as overall ratios of the forces in a fixed cell, and strains nothing, so the potential's error can be far over these bars, most of all in the bulk modulus.
A repeat of F3 in a supercell of 1200 atoms had atoms that moved by 0.31 Å under one sign of the xx strain and 0.08 Å under the other, and so fell into another minimum, so it gives no value, and the results are sensitive to those settings.
For these phonons DFT's structure of F3 was relaxed afresh in the learned potential, which changed it by 1.0% in volume and up to 0.34 Å in an atom's place. The phonons are those of the result, which can differ from the search's structure too.
With the force constants interpolated between the supercell's own wave vectors, F3 has imaginary modes down to 0.08i THz, which are left out of any sum that meets them. At q = (1/8, −1/8, 0) in the conventional cell's reciprocal axes, interpolation gives 0.08i THz, and a supercell that holds that wave vector gives 0.26 THz. So that mode is an artefact of the interpolation.
For Ag in F3 48% of the rms force isn't harmonic at 300 K, so that element's motion is rough from there.
No separate long-range electric term is added to the phonons, so the splitting of longitudinal from transverse optical modes is missing at Γ and rough near it.
Values above room temperature assume that the phase survives.

Wall time and hardware
The relaxation and the phonons at rest, under strain and at each volume, with their tests, in the learned potential, for F3 (60 atoms in the cell): 252 s on one H100 and 20 CPU cores, both shared with up to five other calculations.



| T (K) | Fit | Volume expansion (10⁻⁶/K) | Bulk modulus (GPa) |
| --- | --- | --- | --- |
| 300 | Parabola, as above | 40.1 | 52.4 |
| 300 | Cubic | 37.4 | 56.7 |
| 300 | Quartic | 26.9 | 62.9 |
So these quasi-harmonic values hang on the fit's order, which no bar covers. The higher orders also follow the noise more, so they
  don't replace the parabola's.

Further known sources of error: the form of the fit or interpolation.